# A search for the first reaction for F3-1: Hf8GaMo4

Its self-consistent runs, the preliminary ones and those for corrections included. Energies and band edges depend on the cutoff and k-points, and different programs and functionals share no zero
| Program | Functional | Cutoff (eV) | Cell | Å³/atom | k-points | Energy (eV) | Pressure (GPa) | Largest force (eV/Å) |
| --- | --- | --- | --- | --- | --- | --- | --- | --- |
| VASP | r2scan+rvv10 (spin) | 500 | Hf4Ga2 | 19.522 | 9 | −214.81770 |  | 0.1199 |
| VASP | r2scan+rvv10 | 600 | Hf4Ga2 | 19.366 | 13 | −214.86836 | −0.094 | 0.0016 |
| VASP | r2scan+rvv10 (spin) | 500 | Hf4Ga2 | 19.366 | 27 | −214.85983 |  | 0.0186 |
| VASP | r2scan+rvv10 | 500 | Hf4Ga2 | 19.366 | 27 | −214.85984 |  | 0.0176 |
| VASP | r2scan+rvv10 | 600 | Hf4Ga2 | 19.366 | 46 | −214.87081 | −0.157 | 0.0031 |
| VASP | r2scan+rvv10 (spin) | 500 | Hf2Mo4 | 17.834 | 8 | −202.64188 |  | 0.0000 |
| VASP | r2scan+rvv10 | 600 | Hf2Mo4 | 17.786 | 8 | −202.68257 | 0.049 | 0.0000 |
| VASP | r2scan+rvv10 (spin) | 500 | Hf2Mo4 | 17.786 | 16 | −202.53816 |  | 0.0000 |
| VASP | r2scan+rvv10 | 500 | Hf2Mo4 | 17.786 | 16 | −202.53817 |  | 0.0000 |
| VASP | r2scan+rvv10 | 600 | Hf2Mo4 | 17.786 | 22 | −202.56406 | −0.095 | 0.0000 |
| VASP | r2scan+rvv10 (spin) | 500 | N4 | 22.291 | 15 | −36.05273 |  | 0.8849 |
| VASP | r2scan+rvv10 | 600 | N4 | 20.298 | 9 | −36.10098 | 0.019 | 0.0264 |
| VASP | r2scan+rvv10 | 600 | N4 | 20.020 | 9 | −36.10134 | 0.048 | 0.0305 |
| VASP | r2scan+rvv10 | 600 | N4 | 20.020 | 39 | −36.10165 | −0.016 | 0.0299 |
| VASP | r2scan+rvv10 (spin) | 500 | Al2N2 | 10.408 | 21 | −38.05245 |  | 0.0016 |
| VASP | r2scan+rvv10 | 600 | Al2N2 | 10.348 | 15 | −38.04971 | 0.057 | 0.0006 |
| VASP | r2scan+rvv10 | 600 | Al2N2 | 10.348 | 56 | −38.05494 | 0.065 | 0.0033 |
| VASP | r2scan+rvv10 (spin) | 500 | Al1N1 | 10.434 | 16 | −18.97749 |  | 0.0000 |
| VASP | r2scan+rvv10 | 600 | Al1N1 | 10.376 | 10 | −18.97318 | 0.041 | 0.0000 |
| VASP | r2scan+rvv10 | 600 | Al1N1 | 10.376 | 47 | −18.97982 | 0.050 | 0.0000 |
| VASP | r2scan+rvv10 (spin) | 500 | Al2N2 | 9.799 | 21 | −37.62397 |  | 0.0000 |
| VASP | r2scan+rvv10 | 600 | Al2N2 | 9.641 | 15 | −37.63010 | 0.262 | 0.0000 |
| VASP | r2scan+rvv10 | 600 | Al2N2 | 9.641 | 48 | −37.63108 | 0.267 | 0.0000 |
| VASP | r2scan+rvv10 (spin) | 500 | Hf12N2 | 19.623 | 8 | −596.87945 |  | 0.2678 |
| VASP | r2scan+rvv10 | 600 | Hf12N2 | 19.342 | 9 | −596.96600 | 0.005 | 0.0040 |
| VASP | r2scan+rvv10 (spin) | 500 | Hf12N2 | 19.342 | 24 | −596.91304 |  | 0.0246 |
| VASP | r2scan+rvv10 | 500 | Hf12N2 | 19.342 | 24 | −596.91303 |  | 0.0238 |
| VASP | r2scan+rvv10 | 600 | Hf12N2 | 19.342 | 28 | −596.98796 | 0.044 | 0.0108 |
| VASP | r2scan+rvv10 (spin) | 500 | Al1Hf2Mo1 | 18.603 | 15 | −129.52540 |  | 0.0083 |
| VASP | r2scan+rvv10 | 600 | Al1Hf2Mo1 | 18.410 | 18 | −129.61738 | −0.066 | 0.0005 |
| VASP | r2scan+rvv10 (spin) | 500 | Al1Hf2Mo1 | 18.410 | 42 | −129.59278 |  | 0.0099 |
| VASP | r2scan+rvv10 | 500 | Al1Hf2Mo1 | 18.410 | 42 | −129.59279 |  | 0.0072 |
| VASP | r2scan+rvv10 | 600 | Al1Hf2Mo1 | 18.410 | 147 | −129.62148 | 0.109 | 0.0541 |
| VASP | r2scan+rvv10 (spin) | 500 | Hf6Ga2N2 | 16.256 | 15 | −336.77046 |  | 0.0494 |
| VASP | r2scan+rvv10 | 600 | Hf6Ga2N2 | 16.176 | 20 | −336.85860 | 0.025 | 0.0101 |
| VASP | r2scan+rvv10 (spin) | 500 | Hf6Ga2N2 | 16.176 | 40 | −336.80997 |  | 0.1003 |
| VASP | r2scan+rvv10 | 500 | Hf6Ga2N2 | 16.176 | 40 | −336.80997 |  | 0.0997 |
| VASP | r2scan+rvv10 | 600 | Hf6Ga2N2 | 16.176 | 66 | −336.82936 | 0.029 | 0.1302 |
| VASP | r2scan+rvv10 (spin) | 500 | Hf3Al1 | 20.198 | 8 | −150.02844 |  | 0.0000 |
| VASP | r2scan+rvv10 (spin) | 600 | Hf3Al1 | 19.962 | 10 | −150.14702 | 0.136 | 0.0000 |
| VASP | r2scan+rvv10 (spin) | 600 | Hf3Al1 | 19.962 | 10 | −150.14702 | 0.140 | 0.0000 |
| VASP | r2scan+rvv10 (spin) | 500 | Hf3Al1 | 19.962 | 28 | −150.14367 |  | 0.0000 |
| VASP | r2scan+rvv10 | 500 | Hf3Al1 | 19.962 | 28 | −150.14367 |  | 0.0000 |
| VASP | r2scan+rvv10 | 600 | Hf3Al1 | 19.962 | 60 | −150.15595 | −0.209 | 0.0000 |
